# Phonons of S1 in DFT: LiGaPdI4

Calculated with VASP (r²SCAN+rVV10) and phonopy.

## The displacements

| Run | Atom | Displacement (Å) | Energy above the undisplaced cell (meV) | Restoring force over displacement (eV/Å²) | Electronic steps |
| --- | --- | --- | --- | --- | --- |
| 1 | Li 1 | 0.0141 0.0141 0.0000 | −0.04 | 1.855 | 40 |
| 2 | Li 1 | 0.0000 0.0000 0.0200 | 0.13 | 0.903 | 18 |
| 3 | Ga 5 | 0.0141 0.0141 0.0000 | 1.47 | 8.634 | 21 |
| 4 | Ga 5 | 0.0000 0.0000 0.0200 | 0.71 | 3.503 | 21 |
| 5 | Pd 9 | 0.0200 0.0000 0.0000 | 1.93 | 6.009 | 20 |
| 6 | Pd 9 | 0.0000 0.0000 0.0200 | 1.43 | 6.938 | 18 |
| 7 | I 13 | 0.0200 0.0000 0.0000 | 1.07 | 4.435 | 22 |
| 8 | I 13 | 0.0000 0.0200 0.0000 | 0.61 | 3.991 | 18 |
| 9 | I 13 | 0.0000 0.0000 0.0200 | 0.43 | 2.133 | 21 |
| 10 | I 17 | 0.0200 0.0000 0.0000 | 1.31 | 5.137 | 20 |
| 11 | I 17 | 0.0000 0.0200 0.0000 | 0.04 | 2.348 | 19 |
| 12 | I 17 | 0.0000 0.0000 0.0200 | 1.18 | 3.864 | 22 |
| 13 | Li 1 | −0.0141 −0.0141 0.0000 | 0.33 | -0.043 | 40 |
| 14 | Ga 5 | −0.0141 −0.0141 0.0000 | 2.02 | 8.351 | 22 |
| 15 | Pd 9 | −0.0200 0.0000 0.0000 | 0.61 | 6.331 | 21 |
| 16 | I 13 | −0.0200 0.0000 0.0000 | 0.83 | 4.623 | 18 |
| 17 | I 13 | 0.0000 −0.0200 0.0000 | 1.05 | 3.884 | 22 |
| 18 | I 13 | 0.0000 0.0000 −0.0200 | 0.53 | 2.181 | 18 |
| 19 | I 17 | −0.0200 0.0000 0.0000 | 0.87 | 5.338 | 24 |
| 20 | I 17 | 0.0000 −0.0200 0.0000 | 0.99 | 2.364 | 22 |
| 21 | I 17 | 0.0000 0.0000 −0.0200 | 0.47 | 3.956 | 18 |
| 22 | Li 1 | 0.0000 0.0000 −0.0200 | 0.14 | 0.903 | 22 |
| 23 | Ga 5 | 0.0000 0.0000 −0.0200 | 0.71 | 3.502 | 18 |
| 24 | Pd 9 | 0.0000 0.0000 −0.0200 | 1.43 | 6.933 | 22 |

## The run that the report quotes

```
DAV:  16    -0.553144201652E+03    0.21416E-05   -0.35242E-07  1984   0.375E-03    0.293E-03
DAV:  17    -0.553144199195E+03    0.24570E-05   -0.25412E-07  1920   0.398E-03    0.107E-03
DAV:  18    -0.553144197951E+03    0.12435E-05   -0.18723E-07  1792   0.245E-03    0.782E-04
DAV:  19    -0.553144200823E+03   -0.28716E-05   -0.15677E-07  1792   0.333E-03    0.270E-03
DAV:  20    -0.553144198036E+03    0.27863E-05   -0.12747E-07  1792   0.188E-03    0.290E-04
DAV:  21    -0.553144196754E+03    0.12829E-05   -0.11476E-07  1792   0.226E-03    0.105E-03
DAV:  22    -0.553144197435E+03   -0.68112E-06   -0.10240E-07  1792   0.154E-03
   1 F= -.55314420E+03 E0= -.55314420E+03  d E =-.122873E-12
```

```
  FREE ENERGIE OF THE ION-ELECTRON SYSTEM (eV)
  ---------------------------------------------------
  free  energy   TOTEN  =      -553.14419743 eV

  energy  without entropy=     -553.14419743  energy(sigma->0) =     -553.14419743
 POSITION                                       TOTAL-FORCE (eV/Angst)
 -----------------------------------------------------------------------------------
      4.23337      6.51437      6.00833        -0.000587      0.034327      0.000184
      6.51437      4.23337      9.01250         0.034471      0.000187      0.000608
      1.95236      4.23337      3.00417        -0.026080     -0.009586      0.000121
      4.23337      1.95236      0.00000        -0.001119     -0.033875      0.008961
      2.23655      8.45259      3.00417         0.170435      0.087363     -0.007011
      6.21604      0.00000      9.01250        -0.022534     -0.000650      0.000066
      0.00000      2.25069      0.00000         0.001077      0.029212     -0.003142
      0.00000      6.21604      6.00833         0.000759     -0.027297      0.010810
      8.19192      0.27481     10.51459        -0.032787      0.033120      0.001262
      8.19192      8.19192      7.51042        -0.032270     -0.033917     -0.000519
      0.27481      0.27481      1.50208        -0.002894      0.029306     -0.024761
      0.27481      8.19192      4.50625        -0.007663     -0.036258      0.028881
      2.02231      4.53142      5.99633        -0.010755      0.013348      0.002431
      6.44442      3.93531     12.00467         0.009592     -0.011299      0.002972
      3.93531      2.02231      2.99216        -0.069167     -0.069136      0.001022
      4.53142      6.44442      9.00050         0.011003      0.008067      0.003520
      2.28896      0.30567      6.18438        -0.015956      0.022188     -0.014399
      0.30567      6.17778      9.18855         0.023518      0.011610     -0.017157
      6.17778      8.16106      0.17604         0.011878     -0.023172     -0.019614
      8.16106      2.28896      3.18021        -0.026846     -0.009377     -0.017907
      4.53142      2.02231      9.02451         0.011010     -0.008403     -0.004019
      3.93531      6.44442      3.01617        -0.012782      0.000960     -0.004295
      6.44442      4.53142      6.02034         0.008812      0.011821     -0.005568
      2.02231      3.93531      0.01200        -0.011408     -0.011595     -0.005112
      6.17778      0.30567      5.83229         0.012422      0.025090      0.016646
      8.16106      6.17778      2.82812        -0.030987      0.006117      0.014970
      0.30567      2.28896      8.83646         0.023611     -0.012571      0.017251
      2.28896      8.16106     11.84063        -0.014750     -0.025581      0.013800
 -----------------------------------------------------------------------------------
    total drift:                                0.002316      0.001541     -0.000137
```

## Frequencies at the wave vectors that the supercell holds, in THz

It holds only Γ, whose frequencies are printed in the report.
